# Inelastic neutron scattering: LiSn2Pd2Cl9, polymorph S4

The nominal charges in LiSn2Pd2Cl9 are Li +1, Sn +2, Pd +2 and Cl -1.

Inelastic neutron scattering of polymorph S4: peaks of a powder's coherent one-phonon spectrum at 20 K, from the learned potential's phonons, averaged over Q from 2 to 10 1/Å
A peak is a bin, 0.62 meV wide, that stands over three combined standard errors above the dip between it and any higher one. The search starts after the first bin that lies wholly above 0.1 THz, and at most the ten highest are listed.
| Energy (meV) | THz | S (fm² per meV and atom) | Standard error of S over ten batches of directions |
| --- | --- | --- | --- |
| 2.8 | 0.68 | 1.2672 | ±0.0198 |
| 7.2 | 1.73 | 0.6206 | ±0.0081 |
| 8.4 | 2.03 | 0.5055 | ±0.0052 |
| 9.6 | 2.33 | 0.4189 | ±0.0064 |
| 11.5 | 2.78 | 0.3417 | ±0.0078 |
| 14.6 | 3.53 | 0.3554 | ±0.0049 |
| 17.7 | 4.29 | 0.1860 | ±0.0028 |
| 19.0 | 4.59 | 0.2128 | ±0.0039 |
| 20.8 | 5.04 | 0.1411 | ±0.0034 |
| 23.9 | 5.79 | 0.1802 | ±0.0033 |

Limits and warnings
The bars cover the sampling alone. Incoherent scattering, absorption, scattering by several phonons and the modes' widths are left out, as is which Q and E an instrument can reach.
In S4 91% of the rms force at 600 K isn't harmonic, so its values at that temperature and above are rough.
For Li in S4 45% of the rms force isn't harmonic at 100 K, so that element's motion is rough from there.
No separate long-range electric term is added to the phonons, so the splitting of longitudinal from transverse optical modes is missing at Γ and rough near it.

Wall time and hardware
The phonons, the pair distributions and the neutron spectra together, in the learned potential, for S4 (42 atoms in the cell): 34 s on one H100 and 20 CPU cores, both shared with up to five other calculations.
